# A shear to the peak of the stress for F1-1: Mg5Zn8Sn5O4F28

Its self-consistent runs, the preliminary ones and those for corrections included. Energies and band edges depend on the cutoff and k-points, and different programs and functionals share no zero. A gap that is reported also takes in k-points off these meshes
| Program | Functional | Cutoff (eV) | Cell | Å³/atom | k-points | Energy (eV) | Band edges on its mesh (eV) | Pressure (GPa) | Largest force (eV/Å) |
| --- | --- | --- | --- | --- | --- | --- | --- | --- | --- |
| Our DFT code | r2scan+rvv10 | 500 | Mg5Zn8Sn5O4F28 | 12.740 | 12 | −91390.11860 | 5.9579 9.1394 | 0.000 | 0.0046 |
| Our DFT code | r2scan+rvv10 | 500 | Mg5Zn8Sn5O4F28 | 12.740 | 37 | −91390.11863 | 5.9555 9.1800 | 0.001 | 0.0046 |
| Our DFT code | r2scan+rvv10 | 500 | Mg5Zn8Sn5O4F28 | 12.740 | 16 | −91390.11335 | 5.9429 9.2068 | −0.028 | 0.0020 |
| Our DFT code | r2scan+rvv10 | 500 | Mg5Zn8Sn5O4F28 | 12.868 | 16 | −91390.09777 | 5.8033 9.0659 | −0.536 | 0.0017 |
| Our DFT code | r2scan+rvv10 | 500 | Mg5Zn8Sn5O4F28 | 12.868 | 16 | −91390.09005 | 5.7986 9.0533 | −0.641 | 0.0025 |
| Our DFT code | r2scan+rvv10 | 500 | Mg5Zn8Sn5O4F28 | 12.868 | 16 | −91390.08929 | 5.8050 9.0545 | −0.655 | 0.0006 |
| Our DFT code | r2scan+rvv10 | 500 | Mg5Zn8Sn5O4F28 | 12.740 | 16 | −91390.11023 | 5.9409 9.1920 | −0.009 | 0.0015 |
| Our DFT code | r2scan+rvv10 | 500 | Mg5Zn8Sn5O4F28 | 12.740 | 16 | −91390.10832 | 5.9408 9.1994 | −0.029 | 0.0007 |
| Our DFT code | r2scan+rvv10 | 500 | Mg5Zn8Sn5O4F28 | 12.735 | 16 | −91390.11366 | 5.9489 9.2101 | 0.001 | 0.0006 |
| Our DFT code | r2scan+rvv10 | 500 | Mg5Zn8Sn5O4F28 | 12.719 | 16 | −91390.04083 | 5.9274 9.1914 | 0.041 | 0.0016 |
| Our DFT code | r2scan+rvv10 | 500 | Mg5Zn8Sn5O4F28 | 12.724 | 16 | −91390.04097 | 5.9219 9.1767 | −0.001 | 0.0010 |
| Our DFT code | r2scan+rvv10 | 500 | Mg5Zn8Sn5O4F28 | 12.709 | 16 | −91389.77897 | 5.9034 9.1339 | 0.059 | 0.0015 |
| Our DFT code | r2scan+rvv10 | 500 | Mg5Zn8Sn5O4F28 | 12.707 | 16 | −91389.78064 | 5.9074 9.1157 | 0.029 | 0.0014 |
| Our DFT code | r2scan+rvv10 | 500 | Mg5Zn8Sn5O4F28 | 12.714 | 16 | −91389.78122 | 5.8999 9.1114 | −0.002 | 0.0015 |
| Our DFT code | r2scan+rvv10 | 500 | Mg5Zn8Sn5O4F28 | 12.703 | 16 | −91389.33488 | 5.8931 9.0432 | 0.191 | 0.0017 |
| Our DFT code | r2scan+rvv10 | 500 | Mg5Zn8Sn5O4F28 | 12.740 | 16 | −91389.33597 | 5.8522 8.9876 | 0.030 | 0.0009 |
| Our DFT code | r2scan+rvv10 | 500 | Mg5Zn8Sn5O4F28 | 12.749 | 16 | −91389.33768 | 5.8425 8.9850 | −0.007 | 0.0012 |
| Our DFT code | r2scan+rvv10 | 500 | Mg5Zn8Sn5O4F28 | 12.781 | 16 | −91388.75673 | 5.7895 8.8598 | 0.135 | 0.0010 |
| Our DFT code | r2scan+rvv10 | 500 | Mg5Zn8Sn5O4F28 | 12.812 | 16 | −91388.76331 | 5.7525 8.8378 | 0.009 | 0.0011 |
| Our DFT code | r2scan+rvv10 | 500 | Mg5Zn8Sn5O4F28 | 12.875 | 16 | −91388.09724 | 5.7359 8.7530 | −0.149 | 0.0058 |
| Our DFT code | r2scan+rvv10 | 500 | Mg5Zn8Sn5O4F28 | 12.848 | 16 | −91388.11041 | 5.7559 8.7863 | −0.017 | 0.0089 |
| Our DFT code | r2scan+rvv10 | 500 | Mg5Zn8Sn5O4F28 | 12.842 | 16 | −91388.10863 | 5.7631 8.7916 | 0.006 | 0.0117 |
| Our DFT code | r2scan+rvv10 | 500 | Mg5Zn8Sn5O4F28 | 12.871 | 16 | −91387.41696 | 5.8048 8.6957 | −0.047 | 0.0095 |
| Our DFT code | r2scan+rvv10 | 500 | Mg5Zn8Sn5O4F28 | 12.866 | 16 | −91387.43054 | 5.8041 8.6646 | 0.024 | 0.0054 |
| Our DFT code | r2scan+rvv10 | 500 | Mg5Zn8Sn5O4F28 | 12.874 | 16 | −91387.43511 | 5.7917 8.6564 | 0.008 | 0.0038 |
| Our DFT code | r2scan+rvv10 | 500 | Mg5Zn8Sn5O4F28 | 12.827 | 16 | −91388.44525 | 5.7452 8.8088 | 0.036 | 0.0064 |
| Our DFT code | r2scan+rvv10 | 500 | Mg5Zn8Sn5O4F28 | 12.837 | 16 | −91388.44773 | 5.7361 8.8022 | 0.001 | 0.0097 |
| Our DFT code | r2scan+rvv10 | 500 | Mg5Zn8Sn5O4F28 | 12.858 | 16 | −91387.75772 | 5.7882 8.7345 | 0.016 | 0.0050 |
| Our DFT code | r2scan+rvv10 | 500 | Mg5Zn8Sn5O4F28 | 12.861 | 16 | −91387.75730 | 5.7887 8.7391 | 0.005 | 0.0053 |
| Our DFT code | r2scan+rvv10 | 500 | Mg5Zn8Sn5O4F28 | 12.839 | 16 | −91388.28092 | 5.7471 8.7960 | 0.003 | 0.0115 |
| Our DFT code | r2scan+rvv10 | 500 | Mg5Zn8Sn5O4F28 | 12.851 | 16 | −91387.93337 | 5.7725 8.7817 | −0.000 | 0.0054 |
| Our DFT code | r2scan+rvv10 | 500 | Mg5Zn8Sn5O4F28 | 12.849 | 16 | −91387.93179 | 5.7749 8.7827 | −0.003 | 0.0039 |
